# A pull to the peak of the stress for S354: Cs7K6Rb7Tl7N9

Its self-consistent runs, the preliminary ones and those for corrections included. Energies and band edges depend on the cutoff and k-points, and different programs and functionals share no zero
| Program | Functional | Cutoff (eV) | Cell | Å³/atom | k-points | Energy (eV) | Pressure (GPa) | Largest force (eV/Å) |
| --- | --- | --- | --- | --- | --- | --- | --- | --- |
| Our DFT code | r2scan+rvv10 | 500 | Cs7Rb7K6Tl7N9 | 46.206 | 16 | −155623.96902 | −0.000 | 0.0012 |
| Our DFT code | r2scan+rvv10 | 500 | Cs7Rb7K6Tl7N9 | 46.206 | 31 | −155623.96964 | −0.001 | 0.0140 |
| Our DFT code | r2scan+rvv10 | 500 | Cs7Rb7K6Tl7N9 | 46.408 | 26 | −155623.97689 | −0.001 | 0.0005 |
| Our DFT code | r2scan+rvv10 | 500 | Cs7Rb7K6Tl7N9 | 46.873 | 26 | −155623.97138 | −0.067 | 0.0008 |
| Our DFT code | r2scan+rvv10 | 500 | Cs7Rb7K6Tl7N9 | 46.873 | 26 | −155623.97098 | −0.061 | 0.0024 |
| Our DFT code | r2scan+rvv10 | 500 | Cs7Rb7K6Tl7N9 | 46.405 | 26 | −155623.97058 | 0.005 | 0.0012 |
| Our DFT code | r2scan+rvv10 | 500 | Cs7Rb7K6Tl7N9 | 46.405 | 26 | −155623.97624 | 0.001 | 0.0005 |
| Our DFT code | r2scan+rvv10 | 500 | Cs7Rb7K6Tl7N9 | 46.405 | 26 | −155623.97479 | −0.003 | 0.0009 |
| Our DFT code | r2scan+rvv10 | 500 | Cs7Rb7K6Tl7N9 | 46.478 | 26 | −155623.97739 | −0.011 | 0.0020 |
| Our DFT code | r2scan+rvv10 | 500 | Cs7Rb7K6Tl7N9 | 47.269 | 26 | −155623.94482 | −0.035 | 0.0014 |
| Our DFT code | r2scan+rvv10 | 500 | Cs7Rb7K6Tl7N9 | 47.397 | 26 | −155623.94832 | −0.045 | 0.0010 |
| Our DFT code | r2scan+rvv10 | 500 | Cs7Rb7K6Tl7N9 | 47.399 | 26 | −155623.94833 | −0.045 | 0.0016 |
| Our DFT code | r2scan+rvv10 | 500 | Cs7Rb7K6Tl7N9 | 48.585 | 26 | −155623.87677 | −0.070 | 0.0004 |
| Our DFT code | r2scan+rvv10 | 500 | Cs7Rb7K6Tl7N9 | 48.624 | 26 | −155623.87795 | −0.073 | 0.0010 |
| Our DFT code | r2scan+rvv10 | 500 | Cs7Rb7K6Tl7N9 | 49.796 | 26 | −155623.77360 | −0.091 | 0.0011 |
| Our DFT code | r2scan+rvv10 | 500 | Cs7Rb7K6Tl7N9 | 49.894 | 26 | −155623.77556 | −0.101 | 0.0010 |
| Our DFT code | r2scan+rvv10 | 500 | Cs7Rb7K6Tl7N9 | 49.885 | 26 | −155623.77587 | −0.100 | 0.0009 |
| Our DFT code | r2scan+rvv10 | 500 | Cs7Rb7K6Tl7N9 | 51.076 | 26 | −155623.64319 | −0.117 | 0.0005 |
| Our DFT code | r2scan+rvv10 | 500 | Cs7Rb7K6Tl7N9 | 51.143 | 26 | −155623.64399 | −0.124 | 0.0014 |
| Our DFT code | r2scan+rvv10 | 500 | Cs7Rb7K6Tl7N9 | 51.156 | 26 | −155623.64416 | −0.126 | 0.0022 |
| Our DFT code | r2scan+rvv10 | 500 | Cs7Rb7K6Tl7N9 | 52.353 | 26 | −155623.48754 | −0.147 | 0.0005 |
| Our DFT code | r2scan+rvv10 | 500 | Cs7Rb7K6Tl7N9 | 52.398 | 26 | −155623.48768 | −0.150 | 0.0002 |
| Our DFT code | r2scan+rvv10 | 500 | Cs7Rb7K6Tl7N9 | 53.573 | 26 | −155623.33577 | −0.213 | 0.0015 |
| Our DFT code | r2scan+rvv10 | 500 | Cs7Rb7K6Tl7N9 | 53.375 | 26 | −155623.33907 | −0.190 | 0.0004 |
| Our DFT code | r2scan+rvv10 | 500 | Cs7Rb7K6Tl7N9 | 53.205 | 26 | −155623.33807 | −0.169 | 0.0009 |
| Our DFT code | r2scan+rvv10 | 500 | Cs7Rb7K6Tl7N9 | 53.218 | 26 | −155623.33769 | −0.169 | 0.0013 |
| Our DFT code | r2scan+rvv10 | 500 | Cs7Rb7K6Tl7N9 | 53.954 | 26 | −155623.13472 | −0.099 | 0.0001 |
| Our DFT code | r2scan+rvv10 | 500 | Cs7Rb7K6Tl7N9 | 54.720 | 26 | −155623.14784 | −0.159 | 0.0015 |
| Our DFT code | r2scan+rvv10 | 500 | Cs7Rb7K6Tl7N9 | 54.767 | 26 | −155623.15053 | −0.165 | 0.0017 |
| Our DFT code | r2scan+rvv10 | 500 | Cs7Rb7K6Tl7N9 | 54.719 | 26 | −155623.15544 | −0.167 | 0.0005 |
| Our DFT code | r2scan+rvv10 | 500 | Cs7Rb7K6Tl7N9 | 54.471 | 26 | −155623.17940 | −0.166 | 0.0006 |
| Our DFT code | r2scan+rvv10 | 500 | Cs7Rb7K6Tl7N9 | 54.187 | 26 | −155623.22721 | −0.197 | 0.0007 |
| Our DFT code | r2scan+rvv10 | 500 | Cs7Rb7K6Tl7N9 | 53.853 | 26 | −155623.30379 | −0.210 | 0.0002 |
| Our DFT code | r2scan+rvv10 | 500 | Cs7Rb7K6Tl7N9 | 53.469 | 26 | −155623.37444 | −0.207 | 0.0004 |
| Our DFT code | r2scan+rvv10 | 500 | Cs7Rb7K6Tl7N9 | 52.962 | 26 | −155623.43281 | −0.193 | 0.0019 |
| Our DFT code | r2scan+rvv10 | 500 | Cs7Rb7K6Tl7N9 | 52.265 | 26 | −155623.47819 | −0.162 | 0.0010 |
| Our DFT code | r2scan+rvv10 | 500 | Cs7Rb7K6Tl7N9 | 51.734 | 26 | −155623.49629 | −0.135 | 0.0006 |
| Our DFT code | r2scan+rvv10 | 500 | Cs7Rb7K6Tl7N9 | 51.543 | 26 | −155623.50242 | −0.127 | 0.0006 |
| Our DFT code | r2scan+rvv10 | 500 | Cs7Rb7K6Tl7N9 | 51.414 | 26 | −155623.50780 | −0.126 | 0.0004 |
